# A search under pressure: Cs2SrRhCl7

DFT here is VASP in r²SCAN+rVV10.

S33 at 5 GPa, as DFT relaxed it:
P2/c; a 12.584, b 8.957, c 9.543, α 90.0, β 101.7, γ 90.0
Cs 4g 0.611 0.497 0.149
Cs 2e 0.000 0.000 0.750
Cs 2e 0.000 0.498 0.750
Sr 4g 0.356 0.009 0.336
Rh 4g 0.797 0.752 0.444
Cl 4g 0.209 0.492 0.056
Cl 4g 0.605 0.226 0.884
Cl 4g 0.984 0.746 0.497
Cl 4g 0.434 0.823 0.589
Cl 4g 0.204 0.247 0.312
Cl 4g 0.796 0.756 0.201
Cl 4g 0.801 0.011 0.448
Cs has 9 or 12 Cl at 3.20–3.67 Å; Sr has 9 Cl at 2.85–3.26 Å; Rh has 6 Cl at 2.31–2.38 Å.

VASP's OSZICAR for S33 at 5 GPa, and the stress from its OUTCAR, to which the script adds a correction for the finite basis (the Pulay stress):
       N       E                     dE             d eps       ncg     rms          rms(c)
DAV:   1    -0.626701590526E+03   -0.62670E+03   -0.12245E+01  5145   0.112E+01    0.193E+01
DAV:   2    -0.626596928381E+03    0.10466E+00   -0.96889E-01  6030   0.620E+00    0.983E+00
DAV:   3    -0.626601113717E+03   -0.41853E-02   -0.42777E-01  5715   0.393E+00    0.257E+00
DAV:   4    -0.626565937972E+03    0.35176E-01   -0.12753E-01  5580   0.240E+00    0.542E-01
DAV:   5    -0.626568441878E+03   -0.25039E-02   -0.33099E-02  5340   0.422E-01    0.727E-01
DAV:   6    -0.626568194869E+03    0.24701E-03   -0.26463E-03  5685   0.182E-01    0.674E-01
DAV:   7    -0.626568257757E+03   -0.62888E-04   -0.20440E-04  5790   0.458E-02    0.389E-01
DAV:   8    -0.626568092255E+03    0.16550E-03   -0.38889E-04  5805   0.937E-02    0.163E-01
DAV:   9    -0.626568085973E+03    0.62818E-05   -0.97018E-05  4545   0.241E-02
   1 F= -.62656809E+03 E0= -.62656809E+03  d E =-.518189E-34
  in kB      48.82318    48.62517    48.86827     0.00000     0.00000     0.01616
  external pressure =       48.77 kB  Pullay stress =        0.00 kB

S3 at 5 GPa, as DFT relaxed it:
P1; a 6.486, b 6.690, c 25.192, α 93.2, β 90.0, γ 90.0
Cs 0.739 0.191 0.494
Cs 0.741 0.802 0.003
Cs 0.742 0.838 0.189
Cs 0.738 0.154 0.309
Cs 0.241 0.297 0.998
Cs 0.239 0.693 0.500
Cs 0.239 0.730 0.686
Cs 0.241 0.258 0.812
Sr 0.238 0.645 0.327
Sr 0.241 0.348 0.171
Sr 0.741 0.755 0.829
Sr 0.739 0.221 0.669
Rh 0.739 0.671 0.399
Rh 0.741 0.321 0.099
Rh 0.241 0.779 0.903
Rh 0.239 0.213 0.595
Cl 0.739 0.693 0.491
Cl 0.991 0.425 0.400
Cl 0.739 0.646 0.305
Cl 0.489 0.567 0.098
Cl 0.486 0.425 0.400
Cl 0.741 0.299 0.007
Cl 0.485 0.077 0.101
Cl 0.994 0.567 0.098
Cl 0.483 0.915 0.397
Cl 0.238 0.243 0.277
Cl 0.995 0.915 0.397
Cl 0.997 0.077 0.101
Cl 0.741 0.346 0.193
Cl 0.242 0.750 0.220
Cl 0.241 0.800 0.994
Cl 0.495 0.534 0.903
Cl 0.241 0.756 0.809
Cl 0.985 0.968 0.595
Cl 0.987 0.534 0.903
Cl 0.239 0.195 0.504
Cl 0.493 0.968 0.595
Cl 0.982 0.457 0.597
Cl 0.985 0.023 0.901
Cl 0.741 0.363 0.777
Cl 0.497 0.023 0.901
Cl 0.495 0.458 0.597
Cl 0.739 0.851 0.721
Cl 0.239 0.229 0.689
Cs has 9 or 12 Cl at 3.10–3.45 Å; Sr has 8 Cl at 2.81–3.30 Å; Rh has 6 Cl at 2.31–2.36 Å.

VASP's OSZICAR for S3 at 5 GPa, and the stress from its OUTCAR, to which the script adds a correction for the finite basis (the Pulay stress):
       N       E                     dE             d eps       ncg     rms          rms(c)
DAV:   1    -0.627425901545E+03   -0.62743E+03   -0.97315E+00  5150   0.985E+00    0.149E+01
DAV:   2    -0.627399123809E+03    0.26778E-01   -0.85679E-01  7950   0.455E+00    0.952E+00
DAV:   3    -0.627457821747E+03   -0.58698E-01   -0.36864E-01  7670   0.407E+00    0.196E+00
DAV:   4    -0.627396929642E+03    0.60892E-01   -0.17289E-01  7610   0.267E+00    0.432E-01
DAV:   5    -0.627399615321E+03   -0.26857E-02   -0.25769E-02  6140   0.409E-01    0.391E-01
DAV:   6    -0.627399601270E+03    0.14051E-04   -0.20311E-03  7740   0.159E-01    0.358E-01
DAV:   7    -0.627399626682E+03   -0.25413E-04   -0.17510E-04  6650   0.416E-02    0.155E-01
DAV:   8    -0.627399662987E+03   -0.36305E-04   -0.31696E-04  6380   0.515E-02    0.915E-02
DAV:   9    -0.627399654451E+03    0.85362E-05   -0.83812E-05  5440   0.267E-02
   1 F= -.62739965E+03 E0= -.62739965E+03  d E =-.213815E-39
  in kB      47.87299    47.65527    49.34116    -0.00402     0.00539    -0.00575
  external pressure =       48.29 kB  Pullay stress =        0.00 kB

S86 at 5 GPa, as DFT relaxed it:
P1; a 8.921, b 9.542, c 12.587, α 101.5, β 91.7, γ 90.3
Cs 0.249 0.900 0.111
Cs 0.280 0.102 0.891
Cs 0.766 0.998 0.495
Cs 0.761 0.911 0.130
Cs 0.277 0.602 0.886
Cs 0.765 0.501 0.502
Cs 0.265 0.501 0.504
Cs 0.257 0.405 0.113
Sr 0.801 0.080 0.850
Sr 0.268 0.998 0.492
Sr 0.743 0.407 0.150
Sr 0.772 0.583 0.867
Rh 0.503 0.198 0.306
Rh 0.524 0.807 0.701
Rh 0.011 0.696 0.301
Rh 0.027 0.301 0.697
Cl 0.287 0.305 0.707
Cl 0.513 0.156 0.116
Cl 0.494 0.235 0.493
Cl 0.980 0.837 0.914
Cl 0.520 0.048 0.696
Cl 0.764 0.206 0.311
Cl 0.265 0.807 0.707
Cl 0.493 0.956 0.311
Cl 0.496 0.766 0.514
Cl 0.557 0.627 0.065
Cl 0.508 0.442 0.306
Cl 0.560 0.864 0.893
Cl 0.037 0.056 0.693
Cl 0.244 0.197 0.297
Cl 0.783 0.805 0.691
Cl 0.980 0.627 0.105
Cl 0.036 0.758 0.487
Cl 0.614 0.319 0.926
Cl 0.012 0.545 0.701
Cl 0.270 0.697 0.296
Cl 0.767 0.294 0.692
Cl 0.005 0.454 0.302
Cl 0.038 0.239 0.510
Cl 0.951 0.176 0.065
Cl 0.027 0.942 0.310
Cl 0.009 0.359 0.887
Cl 0.532 0.564 0.706
Cl 0.751 0.695 0.307
Cs has 8 to 12 Cl at 3.20–3.85 Å; Sr has 9 to 12 Cl at 2.86–3.57 Å; Rh has 6 Cl at 2.30–2.43 Å.

VASP's OSZICAR for S86 at 5 GPa, and the stress from its OUTCAR, to which the script adds a correction for the finite basis (the Pulay stress):
       N       E                     dE             d eps       ncg     rms          rms(c)
DAV:   1    -0.626294668882E+03   -0.62629E+03   -0.11935E+01  6150   0.106E+01    0.189E+01
DAV:   2    -0.626231956143E+03    0.62713E-01   -0.82698E-01  7605   0.526E+00    0.995E+00
DAV:   3    -0.626241483949E+03   -0.95278E-02   -0.41872E-01  7410   0.366E+00    0.194E+00
DAV:   4    -0.626206700141E+03    0.34784E-01   -0.12198E-01  6945   0.234E+00    0.600E-01
DAV:   5    -0.626208821069E+03   -0.21209E-02   -0.29014E-02  6705   0.403E-01    0.657E-01
DAV:   6    -0.626208686212E+03    0.13486E-03   -0.27991E-03  7440   0.167E-01    0.579E-01
DAV:   7    -0.626208768750E+03   -0.82537E-04   -0.20232E-04  7110   0.530E-02    0.318E-01
DAV:   8    -0.626208699544E+03    0.69206E-04   -0.25269E-04  7080   0.782E-02    0.114E-01
DAV:   9    -0.626208699467E+03    0.77060E-07   -0.59408E-05  4830   0.220E-02
   1 F= -.62620870E+03 E0= -.62620870E+03  d E =-.133336E-14
  in kB      48.90635    49.48543    49.31132     0.03502     0.01804     0.22100
  external pressure =       49.23 kB  Pullay stress =        0.00 kB

S1 at 5 GPa, as DFT relaxed it:
P21; a 6.474, b 6.698, c 13.087, α 90.0, β 104.3, γ 90.0
Cs 2a 0.747 0.253 0.994
Cs 2a 0.437 0.753 0.375
Sr 2a 0.080 0.748 0.660
Rh 2a 0.652 0.753 0.805
Cl 2a 0.743 0.755 0.987
Cl 2a 0.906 0.508 0.805
Cl 2a 0.560 0.751 0.620
Cl 2a 0.398 0.508 0.805
Cl 2a 0.094 0.498 0.198
Cl 2a 0.395 0.998 0.802
Cl 2a 0.026 0.373 0.552
Cs has 9 or 12 Cl at 3.11–3.46 Å; Sr has 8 Cl at 2.83–3.28 Å; Rh has 6 Cl at 2.31–2.35 Å.

VASP's OSZICAR for S1 at 5 GPa, and the stress from its OUTCAR, to which the script adds a correction for the finite basis (the Pulay stress):
       N       E                     dE             d eps       ncg     rms          rms(c)
DAV:   1    -0.313772336720E+03   -0.31377E+03   -0.55302E+00  6045   0.975E+00    0.142E+01
DAV:   2    -0.313745199495E+03    0.27137E-01   -0.31982E-01  7440   0.419E+00    0.781E+00
DAV:   3    -0.313751308419E+03   -0.61089E-02   -0.14964E-01  7095   0.252E+00    0.992E-01
DAV:   4    -0.313737628008E+03    0.13680E-01   -0.45346E-02  7215   0.176E+00    0.403E-01
DAV:   5    -0.313738236995E+03   -0.60899E-03   -0.89281E-03  7005   0.338E-01    0.503E-01
DAV:   6    -0.313738278490E+03   -0.41495E-04   -0.59083E-04  7755   0.864E-02    0.432E-01
DAV:   7    -0.313738296629E+03   -0.18139E-04   -0.97030E-05  7110   0.609E-02    0.176E-01
DAV:   8    -0.313738308530E+03   -0.11900E-04   -0.64845E-05  7170   0.339E-02    0.757E-02
DAV:   9    -0.313738306548E+03    0.19819E-05   -0.70540E-06  3375   0.994E-03
   1 F= -.31373831E+03 E0= -.31373831E+03  d E =-.909674E-53
  in kB      47.31632    47.16828    49.16389     0.00000     0.00000    -0.06471
  external pressure =       47.88 kB  Pullay stress =        0.00 kB

Cs3Rh2Cl9 at 5 GPa, as DFT relaxed it:
P63/mmc; a 6.752, b 6.752, c 16.726, α 90.0, β 90.0, γ 120.0
Cs 2b 0.000 0.000 0.750
Cs 4f 0.667 0.333 0.918
Rh 4f 0.667 0.333 0.160
Cl 6h 0.492 0.985 0.750
Cl 12k 0.171 0.342 0.916
Cs has 12 Cl at 3.37–3.46 Å; Rh has 6 Cl at 2.29–2.39 Å.

VASP's OSZICAR for Cs3Rh2Cl9 at 5 GPa, and the stress from its OUTCAR, to which the script adds a correction for the finite basis (the Pulay stress):
       N       E                     dE             d eps       ncg     rms          rms(c)
DAV:   1    -0.395910514846E+03   -0.39591E+03   -0.62971E+00  2820   0.921E+00    0.477E+00
DAV:   2    -0.395939348973E+03   -0.28834E-01   -0.52063E-01  4755   0.397E+00    0.361E+00
DAV:   3    -0.395944402908E+03   -0.50539E-02   -0.77596E-02  4215   0.235E+00    0.173E+00
DAV:   4    -0.395940174762E+03    0.42281E-02   -0.35315E-02  3945   0.121E+00    0.356E-01
DAV:   5    -0.395940566564E+03   -0.39180E-03   -0.65745E-03  3705   0.252E-01    0.238E-01
DAV:   6    -0.395940573106E+03   -0.65421E-05   -0.44217E-04  4020   0.908E-02    0.166E-01
DAV:   7    -0.395940596776E+03   -0.23670E-04   -0.12604E-04  3525   0.354E-02    0.733E-02
DAV:   8    -0.395940623963E+03   -0.27187E-04   -0.62721E-05  3360   0.342E-02    0.350E-02
DAV:   9    -0.395940610919E+03    0.13045E-04   -0.20640E-05  2370   0.230E-02    0.902E-03
DAV:  10    -0.395940609788E+03    0.11304E-05   -0.50320E-06  1800   0.125E-02
   1 F= -.39594061E+03 E0= -.39594061E+03  d E =-.441818E-19
  in kB      47.12914    47.12914    49.30269     0.00000     0.00000     0.00000
  external pressure =       47.85 kB  Pullay stress =        0.00 kB

CsCl at 5 GPa, as DFT relaxed it:
Pm-3m; a 3.878, b 3.878, c 3.878, α 90.0, β 90.0, γ 90.0
Cs 1b 0.500 0.500 0.500
Cl 1a 0.000 0.000 0.000
Cs has 8 Cl at 3.36 Å.

VASP's OSZICAR for CsCl at 5 GPa, and the stress from its OUTCAR, to which the script adds a correction for the finite basis (the Pulay stress):
       N       E                     dE             d eps       ncg     rms          rms(c)
DAV:   1    -0.365070992207E+02   -0.36507E+02   -0.45004E-01  1280   0.271E+00    0.152E+00
DAV:   2    -0.365076702882E+02   -0.57107E-03   -0.71456E-03  1760   0.440E-01    0.971E-01
DAV:   3    -0.365078812059E+02   -0.21092E-03   -0.16248E-03  1632   0.131E-01    0.256E-01
DAV:   4    -0.365079139207E+02   -0.32715E-04   -0.13262E-04  1520   0.440E-02    0.894E-02
DAV:   5    -0.365079217622E+02   -0.78415E-05   -0.90504E-06  1776   0.121E-02    0.275E-02
DAV:   6    -0.365079229974E+02   -0.12352E-05   -0.25024E-06  1536   0.448E-03    0.110E-02
DAV:   7    -0.365079234913E+02   -0.49386E-06   -0.28512E-07  1584   0.225E-03
   1 F= -.36507923E+02 E0= -.36507923E+02  d E =-.189836E-16
  in kB      49.69437    49.69437    49.69437    -0.00000    -0.00000    -0.00000
  external pressure =       49.69 kB  Pullay stress =        0.00 kB

SrCl2 at 5 GPa, as DFT relaxed it:
Pnma; a 7.260, b 4.332, c 8.758, α 90.0, β 90.0, γ 90.0
Sr 4c 0.250 0.750 0.122
Cl 4c 0.471 0.750 0.829
Cl 4c 0.145 0.250 0.932
Sr has 9 Cl at 2.82–3.25 Å.

VASP's OSZICAR for SrCl2 at 5 GPa, and the stress from its OUTCAR, to which the script adds a correction for the finite basis (the Pulay stress):
       N       E                     dE             d eps       ncg     rms          rms(c)
DAV:   1    -0.158714664488E+03   -0.15871E+03   -0.25792E+00  1708   0.847E+00    0.214E+01
DAV:   2    -0.158709176885E+03    0.54876E-02   -0.68247E-02  2056   0.127E+00    0.118E+01
DAV:   3    -0.158706830953E+03    0.23459E-02   -0.54600E-02  1976   0.105E+00    0.976E-01
DAV:   4    -0.158706148438E+03    0.68251E-03   -0.75104E-03  1944   0.391E-01    0.105E+00
DAV:   5    -0.158706220128E+03   -0.71690E-04   -0.44260E-04  2144   0.921E-02    0.247E-01
DAV:   6    -0.158706219580E+03    0.54770E-06   -0.79472E-05  1988   0.459E-02    0.131E-01
DAV:   7    -0.158706221326E+03   -0.17459E-05   -0.71029E-06  1528   0.138E-02
   1 F= -.15870622E+03 E0= -.15870622E+03  d E =-.265788E-24
  in kB      49.71403    49.52622    49.74643     0.00000     0.00000     0.00000
  external pressure =       49.66 kB  Pullay stress =        0.00 kB
